# Tests for magnetic moments: Li20Zr2Ti

Li20Zr2Ti is treated as an alloy, with no charges.

Our DFT code, spin-polarised r²SCAN, polymorph S11, seeded moments: parallel (some lines and columns)
Crystal: 46 atoms, lattice volume = 961.290 Å³
Starting moments: Σ|m| = 2 μB on 2 of 46 sites
SCF iter   1: F=-29173.543528 eV  dr2=8.35e2  M=0.522 μB ∫|m|=0.669 μB
SCF iter   2: F=-29810.497981 eV  dr2=1.85e2  M=0.950 μB ∫|m|=1.184 μB
SCF iter  29: F=-29993.288793 eV  dr2=7.80e-7  M=0.019 μB ∫|m|=0.045 μB
SCF iter  57: F=-29993.288799 eV  dr2=1.42e-10  M=0.002 μB ∫|m|=0.013 μB
SCF converged after 57 iterations
Magnetization: 0.0018 μB (96.0009 up, 95.9991 down)
Absolute magnetization: 0.0133 μB (∫|ρ↑−ρ↓|, with the PAW one-centre terms)
E sigma→0 (E₀):  -29993.244549 eV

Our DFT code, spin-polarised r²SCAN, polymorph S11, seeded moments: opposed 1 (some lines and columns)
Crystal: 46 atoms, lattice volume = 961.290 Å³
Starting moments: Σ|m| = 2 μB on 2 of 46 sites
SCF iter   1: F=-29173.535730 eV  dr2=8.35e2  M=0.026 μB ∫|m|=0.667 μB
SCF iter   2: F=-29810.174499 eV  dr2=1.86e2  M=-0.024 μB ∫|m|=1.164 μB
SCF iter  30: F=-29993.288792 eV  dr2=2.46e-7  M=0.003 μB ∫|m|=0.048 μB
SCF iter  58: F=-29993.288799 eV  dr2=9.19e-11  M=0.001 μB ∫|m|=0.003 μB
SCF converged after 58 iterations
Magnetization: 0.0006 μB (96.0003 up, 95.9997 down)
Absolute magnetization: 0.0026 μB (∫|ρ↑−ρ↓|, with the PAW one-centre terms)
E sigma→0 (E₀):  -29993.244550 eV

Our DFT code, spin-polarised r²SCAN, polymorph S11, seeded moments: opposed 2 (some lines and columns)
Crystal: 46 atoms, lattice volume = 961.290 Å³
Starting moments: Σ|m| = 2 μB on 2 of 46 sites
SCF iter   1: F=-29173.535730 eV  dr2=8.35e2  M=-0.026 μB ∫|m|=0.667 μB
SCF iter   2: F=-29810.174499 eV  dr2=1.86e2  M=0.024 μB ∫|m|=1.164 μB
SCF iter  27: F=-29993.288788 eV  dr2=2.39e-6  M=-0.002 μB ∫|m|=0.056 μB
SCF iter  52: F=-29993.288799 eV  dr2=1.12e-10  M=-0.001 μB ∫|m|=0.002 μB
SCF converged after 52 iterations
Magnetization: -0.0008 μB (95.9996 up, 96.0004 down)
Absolute magnetization: 0.0023 μB (∫|ρ↑−ρ↓|, with the PAW one-centre terms)
E sigma→0 (E₀):  -29993.244550 eV

Fixed total moments in r²SCAN, polymorph S11
M (μB a cell)  E (eV)        above M = 0 (meV a cell)
1.15           -29993.23293  11.62
2.3            -29993.19877  45.78
4.6            -29993.03395  210.60
9.2            -29992.30294  941.61
18.4           -29989.90311  3341.44

Our DFT code, spin-polarised r²SCAN, polymorph S79, seeded moments: parallel (some lines and columns)
Crystal: 46 atoms, lattice volume = 966.632 Å³
Starting moments: Σ|m| = 2 μB on 2 of 46 sites
SCF iter   1: F=-28851.851178 eV  dr2=1.16e3  M=0.474 μB ∫|m|=0.691 μB
SCF iter   2: F=-29800.916070 eV  dr2=1.94e2  M=0.869 μB ∫|m|=1.187 μB
SCF iter  30: F=-29992.751468 eV  dr2=1.58e-7  M=-0.002 μB ∫|m|=0.119 μB
SCF iter  58: F=-29992.751352 eV  dr2=6.06e-11  M=0.003 μB ∫|m|=0.008 μB
SCF converged after 58 iterations
Magnetization: 0.0032 μB (96.0016 up, 95.9984 down)
Absolute magnetization: 0.0076 μB (∫|ρ↑−ρ↓|, with the PAW one-centre terms)
E sigma→0 (E₀):  -29992.691970 eV

Our DFT code, spin-polarised r²SCAN, polymorph S79, seeded moments: opposed 1 (some lines and columns)
Crystal: 46 atoms, lattice volume = 966.632 Å³
Starting moments: Σ|m| = 2 μB on 2 of 46 sites
SCF iter   1: F=-28841.942391 eV  dr2=1.17e3  M=-0.000 μB ∫|m|=0.709 μB
SCF iter   2: F=-29815.660981 eV  dr2=1.80e2  M=0.001 μB ∫|m|=1.248 μB
SCF iter  22: F=-29992.751351 eV  dr2=1.10e-6  M=0.002 μB ∫|m|=0.027 μB
SCF iter  42: F=-29992.751352 eV  dr2=7.37e-11  M=0.000 μB ∫|m|=0.001 μB
SCF converged after 42 iterations
Magnetization: 0.0002 μB (96.0001 up, 95.9999 down)
Absolute magnetization: 0.0009 μB (∫|ρ↑−ρ↓|, with the PAW one-centre terms)
E sigma→0 (E₀):  -29992.691970 eV

Our DFT code, spin-polarised r²SCAN, polymorph S79, seeded moments: opposed 2 (some lines and columns)
Crystal: 46 atoms, lattice volume = 966.632 Å³
Starting moments: Σ|m| = 2 μB on 2 of 46 sites
SCF iter   1: F=-28841.942391 eV  dr2=1.17e3  M=0.000 μB ∫|m|=0.709 μB
SCF iter   2: F=-29815.660981 eV  dr2=1.80e2  M=-0.001 μB ∫|m|=1.248 μB
SCF iter  24: F=-29992.751356 eV  dr2=1.07e-7  M=-0.002 μB ∫|m|=0.021 μB
SCF iter  46: F=-29992.751352 eV  dr2=1.34e-10  M=-0.000 μB ∫|m|=0.001 μB
SCF converged after 46 iterations
Magnetization: -0.0002 μB (95.9999 up, 96.0001 down)
Absolute magnetization: 0.0014 μB (∫|ρ↑−ρ↓|, with the PAW one-centre terms)
E sigma→0 (E₀):  -29992.691970 eV

Fixed total moments in r²SCAN, polymorph S79
M (μB a cell)  E (eV)        above M = 0 (meV a cell)
1.15           -29992.68922  2.75
2.3            -29992.66978  22.19
4.6            -29992.56309  128.88
9.2            -29992.08309  608.88
18.4           -29990.02576  2666.21

Our DFT code, spin-polarised r²SCAN, polymorph S98, seeded moments: parallel (some lines and columns)
Crystal: 46 atoms, lattice volume = 950.179 Å³
Starting moments: Σ|m| = 2 μB on 2 of 46 sites
SCF iter   1: F=-28888.702890 eV  dr2=1.12e3  M=0.602 μB ∫|m|=0.778 μB
SCF iter   2: F=-29648.475429 eV  dr2=3.47e2  M=1.132 μB ∫|m|=1.344 μB
SCF iter  40: F=-29992.704837 eV  dr2=2.88e-7  M=0.374 μB ∫|m|=0.854 μB
SCF iter  78: F=-29992.704861 eV  dr2=2.66e-8  M=0.389 μB ∫|m|=0.886 μB
SCF converged after 78 iterations
Magnetization: 0.3886 μB (96.1943 up, 95.8057 down)
Absolute magnetization: 0.8873 μB (∫|ρ↑−ρ↓|, with the PAW one-centre terms)
E sigma→0 (E₀):  -29992.642820 eV

Our DFT code, spin-polarised r²SCAN, polymorph S98, seeded moments: opposed 1 (some lines and columns)
Crystal: 46 atoms, lattice volume = 950.179 Å³
Starting moments: Σ|m| = 2 μB on 2 of 46 sites
SCF iter   1: F=-28874.334185 eV  dr2=1.13e3  M=0.004 μB ∫|m|=0.879 μB
SCF iter   2: F=-29677.184640 eV  dr2=3.18e2  M=-0.001 μB ∫|m|=1.537 μB
SCF iter  24: F=-29992.705407 eV  dr2=6.70e-8  M=-0.038 μB ∫|m|=1.358 μB
SCF iter  46: F=-29992.705397 eV  dr2=6.92e-8  M=0.006 μB ∫|m|=1.334 μB
SCF converged after 46 iterations
Magnetization: 0.0055 μB (96.0028 up, 95.9972 down)
Absolute magnetization: 1.3370 μB (∫|ρ↑−ρ↓|, with the PAW one-centre terms)
E sigma→0 (E₀):  -29992.641895 eV

Our DFT code, spin-polarised r²SCAN, polymorph S98, seeded moments: opposed 2 (some lines and columns)
Crystal: 46 atoms, lattice volume = 950.179 Å³
Starting moments: Σ|m| = 2 μB on 2 of 46 sites
SCF iter   1: F=-28874.334185 eV  dr2=1.13e3  M=-0.004 μB ∫|m|=0.879 μB
SCF iter   2: F=-29677.184640 eV  dr2=3.18e2  M=0.001 μB ∫|m|=1.537 μB
SCF iter  29: F=-29992.705408 eV  dr2=6.20e-8  M=0.040 μB ∫|m|=1.355 μB
SCF iter  56: F=-29992.705397 eV  dr2=2.24e-9  M=-0.004 μB ∫|m|=1.326 μB
SCF converged after 56 iterations
Magnetization: -0.0038 μB (95.9981 up, 96.0019 down)
Absolute magnetization: 1.3288 μB (∫|ρ↑−ρ↓|, with the PAW one-centre terms)
E sigma→0 (E₀):  -29992.641894 eV

Our DFT code, spin-polarised r²SCAN, polymorph F2 (state F2-4), seeded moments: parallel (some lines and columns)
Crystal: 46 atoms, lattice volume = 953.680 Å³
Starting moments: Σ|m| = 2 μB on 2 of 46 sites
SCF iter   1: F=-29346.041078 eV  dr2=6.60e2  M=0.550 μB ∫|m|=0.805 μB
SCF iter   2: F=-29765.829255 eV  dr2=2.30e2  M=1.084 μB ∫|m|=1.388 μB
SCF iter  14: F=-29992.722335 eV  dr2=1.13e-4  M=0.836 μB ∫|m|=1.265 μB
SCF iter  27: F=-29992.723718 eV  dr2=1.46e-7  M=0.969 μB ∫|m|=1.684 μB
SCF converged after 27 iterations
Magnetization: 0.9695 μB (96.4847 up, 95.5153 down)
Absolute magnetization: 1.6895 μB (∫|ρ↑−ρ↓|, with the PAW one-centre terms)
E sigma→0 (E₀):  -29992.661708 eV

Our DFT code, spin-polarised r²SCAN, polymorph F3 (state F3-4), seeded moments: parallel (some lines and columns)
Crystal: 46 atoms, lattice volume = 962.820 Å³
Starting moments: Σ|m| = 2 μB on 2 of 46 sites
SCF iter   1: F=-29370.230038 eV  dr2=6.34e2  M=0.647 μB ∫|m|=0.872 μB
SCF iter   2: F=-29774.184152 eV  dr2=2.21e2  M=0.978 μB ∫|m|=1.387 μB
SCF iter  11: F=-29992.679888 eV  dr2=4.22e-4  M=0.985 μB ∫|m|=1.824 μB
SCF iter  21: F=-29992.685387 eV  dr2=2.13e-7  M=1.008 μB ∫|m|=2.368 μB
SCF converged after 21 iterations
Magnetization: 1.0080 μB (96.5040 up, 95.4960 down)
Absolute magnetization: 2.3790 μB (∫|ρ↑−ρ↓|, with the PAW one-centre terms)
E sigma→0 (E₀):  -29992.623656 eV

Our DFT code, spin-polarised r²SCAN, polymorph S10, seeded moments: parallel (some lines and columns)
Crystal: 46 atoms, lattice volume = 958.985 Å³
Starting moments: Σ|m| = 2 μB on 2 of 46 sites
SCF iter   1: F=-29159.594624 eV  dr2=8.46e2  M=0.696 μB ∫|m|=0.876 μB
SCF iter   2: F=-29711.958100 eV  dr2=2.84e2  M=1.171 μB ∫|m|=1.492 μB
SCF iter  14: F=-29992.845038 eV  dr2=2.58e-4  M=0.562 μB ∫|m|=1.812 μB
SCF iter  26: F=-29992.848687 eV  dr2=1.31e-7  M=0.650 μB ∫|m|=2.180 μB
SCF converged after 26 iterations
Magnetization: 0.6496 μB (96.3248 up, 95.6752 down)
Absolute magnetization: 2.1921 μB (∫|ρ↑−ρ↓|, with the PAW one-centre terms)
E sigma→0 (E₀):  -29992.780277 eV

Our DFT code, spin-polarised r²SCAN, polymorph S14, seeded moments: parallel (some lines and columns)
Crystal: 46 atoms, lattice volume = 960.273 Å³
Starting moments: Σ|m| = 2 μB on 2 of 46 sites
SCF iter   1: F=-29235.118943 eV  dr2=7.72e2  M=0.557 μB ∫|m|=0.702 μB
SCF iter   2: F=-29835.114915 eV  dr2=1.60e2  M=0.881 μB ∫|m|=1.163 μB
SCF iter  23: F=-29993.157865 eV  dr2=2.49e-7  M=0.086 μB ∫|m|=0.171 μB
SCF iter  45: F=-29993.157961 eV  dr2=7.21e-11  M=0.001 μB ∫|m|=0.004 μB
SCF converged after 45 iterations
Magnetization: 0.0013 μB (96.0006 up, 95.9994 down)
Absolute magnetization: 0.0037 μB (∫|ρ↑−ρ↓|, with the PAW one-centre terms)
E sigma→0 (E₀):  -29993.104432 eV

Our DFT code, spin-polarised r²SCAN, polymorph S14, seeded moments: opposed 1 (some lines and columns)
Crystal: 46 atoms, lattice volume = 960.273 Å³
Starting moments: Σ|m| = 2 μB on 2 of 46 sites
SCF iter   1: F=-29235.390414 eV  dr2=7.71e2  M=0.050 μB ∫|m|=0.699 μB
SCF iter   2: F=-29834.648295 eV  dr2=1.61e2  M=0.023 μB ∫|m|=1.171 μB
SCF iter  31: F=-29993.157955 eV  dr2=2.75e-6  M=-0.004 μB ∫|m|=0.044 μB
SCF iter  60: F=-29993.157961 eV  dr2=1.17e-10  M=0.002 μB ∫|m|=0.004 μB
SCF converged after 60 iterations
Magnetization: 0.0020 μB (96.0010 up, 95.9990 down)
Absolute magnetization: 0.0038 μB (∫|ρ↑−ρ↓|, with the PAW one-centre terms)
E sigma→0 (E₀):  -29993.104432 eV

Our DFT code, spin-polarised r²SCAN, polymorph S14, seeded moments: opposed 2 (some lines and columns)
Crystal: 46 atoms, lattice volume = 960.273 Å³
Starting moments: Σ|m| = 2 μB on 2 of 46 sites
SCF iter   1: F=-29235.390414 eV  dr2=7.71e2  M=-0.050 μB ∫|m|=0.699 μB
SCF iter   2: F=-29834.648295 eV  dr2=1.61e2  M=-0.023 μB ∫|m|=1.171 μB
SCF iter  34: F=-29993.157961 eV  dr2=8.07e-7  M=0.000 μB ∫|m|=0.035 μB
SCF iter  67: F=-29993.157961 eV  dr2=5.08e-11  M=-0.003 μB ∫|m|=0.006 μB
SCF converged after 67 iterations
Magnetization: -0.0029 μB (95.9985 up, 96.0015 down)
Absolute magnetization: 0.0058 μB (∫|ρ↑−ρ↓|, with the PAW one-centre terms)
E sigma→0 (E₀):  -29993.104432 eV

Fixed total moments in r²SCAN, polymorph S14
M (μB a cell)  E (eV)        above M = 0 (meV a cell)
1.15           -29993.10117  3.26
2.3            -29993.08442  20.02
4.6            -29992.94335  161.08
9.2            -29992.24885  855.58
18.4           -29989.83958  3264.85

Our DFT code, spin-polarised r²SCAN, polymorph S16, seeded moments: parallel (some lines and columns)
Crystal: 46 atoms, lattice volume = 954.804 Å³
Starting moments: Σ|m| = 2 μB on 2 of 46 sites
SCF iter   1: F=-29224.074097 eV  dr2=7.83e2  M=0.539 μB ∫|m|=0.688 μB
SCF iter   2: F=-29839.345339 eV  dr2=1.56e2  M=0.935 μB ∫|m|=1.181 μB
SCF iter  44: F=-29993.145182 eV  dr2=6.47e-7  M=0.085 μB ∫|m|=0.185 μB
SCF iter  87: F=-29993.145241 eV  dr2=1.13e-6  M=0.023 μB ∫|m|=0.076 μB
SCF converged after 87 iterations
Magnetization: 0.0233 μB (96.0117 up, 95.9883 down)
Absolute magnetization: 0.0765 μB (∫|ρ↑−ρ↓|, with the PAW one-centre terms)
E sigma→0 (E₀):  -29993.092500 eV

Our DFT code, spin-polarised r²SCAN, polymorph S16, seeded moments: opposed 1 (some lines and columns)
Crystal: 46 atoms, lattice volume = 954.804 Å³
Starting moments: Σ|m| = 2 μB on 2 of 46 sites
SCF iter   1: F=-29224.256035 eV  dr2=7.83e2  M=0.030 μB ∫|m|=0.685 μB
SCF iter   2: F=-29838.916504 eV  dr2=1.57e2  M=0.025 μB ∫|m|=1.187 μB
SCF iter  43: F=-29993.145175 eV  dr2=6.04e-7  M=0.041 μB ∫|m|=0.155 μB
SCF iter  85: F=-29993.145224 eV  dr2=2.63e-10  M=0.001 μB ∫|m|=0.002 μB
SCF converged after 85 iterations
Magnetization: 0.0005 μB (96.0003 up, 95.9997 down)
Absolute magnetization: 0.0023 μB (∫|ρ↑−ρ↓|, with the PAW one-centre terms)
E sigma→0 (E₀):  -29993.092485 eV

Our DFT code, spin-polarised r²SCAN, polymorph S16, seeded moments: opposed 2 (some lines and columns)
Crystal: 46 atoms, lattice volume = 954.804 Å³
Starting moments: Σ|m| = 2 μB on 2 of 46 sites
SCF iter   1: F=-29224.256035 eV  dr2=7.83e2  M=-0.030 μB ∫|m|=0.685 μB
SCF iter   2: F=-29838.916503 eV  dr2=1.57e2  M=-0.025 μB ∫|m|=1.187 μB
SCF iter  39: F=-29993.145190 eV  dr2=7.20e-7  M=-0.030 μB ∫|m|=0.205 μB
SCF iter  76: F=-29993.145224 eV  dr2=3.60e-10  M=-0.005 μB ∫|m|=0.013 μB
SCF converged after 76 iterations
Magnetization: -0.0047 μB (95.9976 up, 96.0024 down)
Absolute magnetization: 0.0129 μB (∫|ρ↑−ρ↓|, with the PAW one-centre terms)
E sigma→0 (E₀):  -29993.092484 eV

Fixed total moments in r²SCAN, polymorph S16
M (μB a cell)  E (eV)        above M = 0 (meV a cell)
2.3            -29993.06833  24.17
4.6            -29992.93428  158.22
9.2            -29992.24813  844.37
18.4           -29989.85155  3240.95

Our DFT code, spin-polarised r²SCAN, polymorph S43, seeded moments: parallel (some lines and columns)
Crystal: 46 atoms, lattice volume = 940.703 Å³
Starting moments: Σ|m| = 2 μB on 2 of 46 sites
SCF iter   1: F=-29133.632912 eV  dr2=8.75e2  M=0.521 μB ∫|m|=0.739 μB
SCF iter   2: F=-29809.199438 eV  dr2=1.86e2  M=0.878 μB ∫|m|=1.145 μB
SCF iter  29: F=-29993.146811 eV  dr2=9.62e-7  M=0.129 μB ∫|m|=0.216 μB
SCF iter  57: F=-29993.146826 eV  dr2=2.29e-9  M=0.124 μB ∫|m|=0.195 μB
SCF converged after 57 iterations
Magnetization: 0.1239 μB (96.0619 up, 95.9381 down)
Absolute magnetization: 0.1955 μB (∫|ρ↑−ρ↓|, with the PAW one-centre terms)
E sigma→0 (E₀):  -29993.100273 eV

Our DFT code, spin-polarised r²SCAN, polymorph S43, seeded moments: opposed 1 (some lines and columns)
Crystal: 46 atoms, lattice volume = 940.703 Å³
Starting moments: Σ|m| = 2 μB on 2 of 46 sites
SCF iter   1: F=-29133.412668 eV  dr2=8.75e2  M=0.073 μB ∫|m|=0.739 μB
SCF iter   2: F=-29810.461898 eV  dr2=1.85e2  M=0.117 μB ∫|m|=1.139 μB
SCF iter  38: F=-29993.146819 eV  dr2=2.05e-8  M=-0.113 μB ∫|m|=0.193 μB
SCF iter  74: F=-29993.146827 eV  dr2=7.60e-10  M=-0.124 μB ∫|m|=0.208 μB
SCF converged after 74 iterations
Magnetization: -0.1241 μB (95.9380 up, 96.0620 down)
Absolute magnetization: 0.2087 μB (∫|ρ↑−ρ↓|, with the PAW one-centre terms)
E sigma→0 (E₀):  -29993.100266 eV

Our DFT code, spin-polarised r²SCAN, polymorph S43, seeded moments: opposed 2 (some lines and columns)
Crystal: 46 atoms, lattice volume = 940.703 Å³
Starting moments: Σ|m| = 2 μB on 2 of 46 sites
SCF iter   1: F=-29133.412668 eV  dr2=8.75e2  M=-0.073 μB ∫|m|=0.739 μB
SCF iter   2: F=-29810.461898 eV  dr2=1.85e2  M=-0.117 μB ∫|m|=1.139 μB
SCF iter  33: F=-29993.146818 eV  dr2=1.13e-8  M=0.114 μB ∫|m|=0.195 μB
SCF iter  64: F=-29993.146827 eV  dr2=4.01e-9  M=0.123 μB ∫|m|=0.214 μB
SCF converged after 64 iterations
Magnetization: 0.1230 μB (96.0615 up, 95.9385 down)
Absolute magnetization: 0.2142 μB (∫|ρ↑−ρ↓|, with the PAW one-centre terms)
E sigma→0 (E₀):  -29993.100270 eV

Our DFT code, spin-polarised r²SCAN, polymorph S43, seeded moments: after the fixed-moment scan (some lines and columns)
Crystal: 46 atoms, lattice volume = 940.703 Å³
Starting moments: Σ|m| = 0.57 μB on 3 of 46 sites
SCF iter   1: F=-29124.489784 eV  dr2=8.84e2  M=0.145 μB ∫|m|=0.162 μB
SCF iter   2: F=-29818.245559 eV  dr2=1.77e2  M=0.167 μB ∫|m|=0.188 μB
SCF iter  30: F=-29993.146841 eV  dr2=1.37e-7  M=0.069 μB ∫|m|=0.110 μB
SCF iter  58: F=-29993.146858 eV  dr2=8.80e-12  M=0.001 μB ∫|m|=0.006 μB
SCF converged after 58 iterations
Magnetization: 0.0006 μB (96.0003 up, 95.9997 down)
Absolute magnetization: 0.0064 μB (∫|ρ↑−ρ↓|, with the PAW one-centre terms)
E sigma→0 (E₀):  -29993.100972 eV

Fixed total moments in r²SCAN, polymorph S43. The parallel start kept small moments, so its end isn't the state with M = 0
M (μB a cell)  E (eV)        above that end (meV a cell)
1.15           -29993.1154   -15.12
2.3            -29993.09622  4.06
4.6            -29992.96195  138.33
9.2            -29992.272    828.27
18.4           -29989.90138  3198.90

Our DFT code, spin-polarised r²SCAN, polymorph S46, seeded moments: parallel (some lines and columns)
Crystal: 46 atoms, lattice volume = 955.409 Å³
Starting moments: Σ|m| = 2 μB on 2 of 46 sites
SCF iter   1: F=-29177.710097 eV  dr2=8.29e2  M=0.467 μB ∫|m|=0.762 μB
SCF iter   2: F=-29865.458262 eV  dr2=1.30e2  M=0.854 μB ∫|m|=1.160 μB
SCF iter  46: F=-29993.034392 eV  dr2=9.43e-8  M=0.041 μB ∫|m|=0.114 μB
SCF iter  90: F=-29993.034409 eV  dr2=1.62e-9  M=0.004 μB ∫|m|=0.090 μB
SCF converged after 90 iterations
Magnetization: 0.0041 μB (96.0020 up, 95.9980 down)
Absolute magnetization: 0.0904 μB (∫|ρ↑−ρ↓|, with the PAW one-centre terms)
E sigma→0 (E₀):  -29992.983511 eV

Our DFT code, spin-polarised r²SCAN, polymorph S46, seeded moments: opposed 1 (some lines and columns)
Crystal: 46 atoms, lattice volume = 955.409 Å³
Starting moments: Σ|m| = 2 μB on 2 of 46 sites
SCF iter   1: F=-29177.704833 eV  dr2=8.29e2  M=-0.072 μB ∫|m|=0.754 μB
SCF iter   2: F=-29865.973575 eV  dr2=1.29e2  M=-0.073 μB ∫|m|=1.148 μB
SCF iter  41: F=-29993.034415 eV  dr2=1.13e-6  M=0.009 μB ∫|m|=0.137 μB
SCF iter  80: F=-29993.034406 eV  dr2=8.24e-10  M=0.001 μB ∫|m|=0.068 μB
SCF converged after 80 iterations
Magnetization: 0.0009 μB (96.0005 up, 95.9995 down)
Absolute magnetization: 0.0686 μB (∫|ρ↑−ρ↓|, with the PAW one-centre terms)
E sigma→0 (E₀):  -29992.983501 eV

Our DFT code, spin-polarised r²SCAN, polymorph S46, seeded moments: opposed 2 (some lines and columns)
Crystal: 46 atoms, lattice volume = 955.409 Å³
Starting moments: Σ|m| = 2 μB on 2 of 46 sites
SCF iter   1: F=-29177.704833 eV  dr2=8.29e2  M=0.072 μB ∫|m|=0.754 μB
SCF iter   2: F=-29865.973554 eV  dr2=1.29e2  M=0.073 μB ∫|m|=1.148 μB
SCF iter  46: F=-29993.034400 eV  dr2=1.08e-6  M=0.016 μB ∫|m|=0.144 μB
SCF iter  90: F=-29993.034410 eV  dr2=1.81e-9  M=-0.002 μB ∫|m|=0.097 μB
SCF converged after 90 iterations
Magnetization: -0.0024 μB (95.9988 up, 96.0012 down)
Absolute magnetization: 0.0973 μB (∫|ρ↑−ρ↓|, with the PAW one-centre terms)
E sigma→0 (E₀):  -29992.983516 eV

Our DFT code, spin-polarised r²SCAN, polymorph S46, seeded moments: after the fixed-moment scan (some lines and columns)
Crystal: 46 atoms, lattice volume = 955.409 Å³
Starting moments: Σ|m| = 0.51 μB on 2 of 46 sites
SCF iter   1: F=-29167.753072 eV  dr2=8.39e2  M=0.128 μB ∫|m|=0.180 μB
SCF iter   2: F=-29861.606524 eV  dr2=1.34e2  M=0.175 μB ∫|m|=0.222 μB
SCF iter  52: F=-29993.040678 eV  dr2=5.89e-7  M=0.439 μB ∫|m|=0.893 μB
SCF iter 102: F=-29993.040687 eV  dr2=1.53e-6  M=0.444 μB ∫|m|=0.903 μB
SCF converged after 102 iterations
Magnetization: 0.4442 μB (96.2221 up, 95.7779 down)
Absolute magnetization: 0.9102 μB (∫|ρ↑−ρ↓|, with the PAW one-centre terms)
E sigma→0 (E₀):  -29992.990739 eV

Fixed total moments in r²SCAN, polymorph S46
M (μB a cell)  E (eV)        above M = 0 (meV a cell)
1.15           -29993.00471  -21.20
2.3            -29992.99027  -6.75
4.6            -29992.88057  102.94
9.2            -29992.2691   714.41
18.4           -29989.92301  3060.50

Our DFT code, spin-polarised r²SCAN, polymorph S5, seeded moments: parallel (some lines and columns)
Crystal: 46 atoms, lattice volume = 958.648 Å³
Starting moments: Σ|m| = 2 μB on 2 of 46 sites
SCF iter   1: F=-28917.773253 eV  dr2=1.09e3  M=0.758 μB ∫|m|=0.885 μB
SCF iter   2: F=-29726.161660 eV  dr2=2.70e2  M=1.156 μB ∫|m|=1.393 μB
SCF iter  15: F=-29993.016378 eV  dr2=2.07e-4  M=0.546 μB ∫|m|=0.861 μB
SCF iter  29: F=-29993.016776 eV  dr2=1.37e-8  M=0.468 μB ∫|m|=0.740 μB
SCF converged after 29 iterations
Magnetization: 0.4676 μB (96.2338 up, 95.7662 down)
Absolute magnetization: 0.7426 μB (∫|ρ↑−ρ↓|, with the PAW one-centre terms)
E sigma→0 (E₀):  -29992.959482 eV

Our DFT code, spin-polarised r²SCAN, polymorph S5, seeded moments: opposed 1 (some lines and columns)
Crystal: 46 atoms, lattice volume = 958.648 Å³
Starting moments: Σ|m| = 2 μB on 2 of 46 sites
SCF iter   1: F=-28911.376458 eV  dr2=1.09e3  M=0.037 μB ∫|m|=0.910 μB
SCF iter   2: F=-29733.361582 eV  dr2=2.62e2  M=0.030 μB ∫|m|=1.426 μB
SCF iter  23: F=-29993.016640 eV  dr2=1.06e-4  M=0.488 μB ∫|m|=0.797 μB
SCF iter  44: F=-29993.016776 eV  dr2=4.12e-9  M=0.468 μB ∫|m|=0.740 μB
SCF converged after 44 iterations
Magnetization: 0.4681 μB (96.2340 up, 95.7660 down)
Absolute magnetization: 0.7419 μB (∫|ρ↑−ρ↓|, with the PAW one-centre terms)
E sigma→0 (E₀):  -29992.959474 eV

Our DFT code, spin-polarised r²SCAN, polymorph S5, seeded moments: opposed 2 (some lines and columns)
Crystal: 46 atoms, lattice volume = 958.648 Å³
Starting moments: Σ|m| = 2 μB on 2 of 46 sites
SCF iter   1: F=-28911.376458 eV  dr2=1.09e3  M=-0.037 μB ∫|m|=0.910 μB
SCF iter   2: F=-29733.361582 eV  dr2=2.62e2  M=-0.030 μB ∫|m|=1.426 μB
SCF iter  24: F=-29993.016571 eV  dr2=1.31e-4  M=-0.454 μB ∫|m|=0.758 μB
SCF iter  46: F=-29993.016776 eV  dr2=5.93e-9  M=-0.469 μB ∫|m|=0.742 μB
SCF converged after 46 iterations
Magnetization: -0.4688 μB (95.7656 up, 96.2344 down)
Absolute magnetization: 0.7437 μB (∫|ρ↑−ρ↓|, with the PAW one-centre terms)
E sigma→0 (E₀):  -29992.959481 eV

Fixed total moments in r²SCAN, polymorph S5. The parallel start kept small moments, so its end isn't the state with M = 0
M (μB a cell)  E (eV)        above that end (meV a cell)
1.15           -29992.95719  2.29
2.3            -29992.9383   21.18
4.6            -29992.82946  130.02
9.2            -29992.29723  662.25
18.4           -29989.98228  2977.21

Our DFT code, spin-polarised r²SCAN, polymorph S6, seeded moments: parallel (some lines and columns)
Crystal: 23 atoms, lattice volume = 479.793 Å³
Starting moments: Σ|m| = 1 μB on 1 of 23 sites
SCF iter   1: F=-14617.493479 eV  dr2=3.86e2  M=0.309 μB ∫|m|=0.350 μB
SCF iter   2: F=-14907.433526 eV  dr2=9.04e1  M=0.463 μB ∫|m|=0.597 μB
SCF iter  16: F=-14996.605476 eV  dr2=4.23e-8  M=0.014 μB ∫|m|=0.030 μB
SCF iter  31: F=-14996.605482 eV  dr2=1.08e-10  M=0.000 μB ∫|m|=0.001 μB
SCF converged after 31 iterations
Magnetization: 0.0002 μB (48.0001 up, 47.9999 down)
Absolute magnetization: 0.0011 μB (∫|ρ↑−ρ↓|, with the PAW one-centre terms)
E sigma→0 (E₀):  -14996.581735 eV

Our DFT code, spin-polarised r²SCAN, polymorph S6, seeded moments: opposed 1 (some lines and columns)
Crystal: 46 atoms, lattice volume = 959.585 Å³
Starting moments: Σ|m| = 2 μB on 2 of 46 sites
SCF iter   1: F=-29145.902390 eV  dr2=8.61e2  M=0.000 μB ∫|m|=0.691 μB
SCF iter   2: F=-29835.603827 eV  dr2=1.60e2  M=0.000 μB ∫|m|=1.258 μB
SCF iter  19: F=-29992.817975 eV  dr2=1.04e-6  M=0.000 μB ∫|m|=0.166 μB
SCF iter  37: F=-29992.818136 eV  dr2=3.32e-11  M=0.000 μB ∫|m|=0.001 μB
SCF converged after 37 iterations
Magnetization: 0.0000 μB (96.0000 up, 96.0000 down)
Absolute magnetization: 0.0011 μB (∫|ρ↑−ρ↓|, with the PAW one-centre terms)
E sigma→0 (E₀):  -29992.742790 eV

Our DFT code, spin-polarised r²SCAN, polymorph S6, seeded moments: opposed 2 (some lines and columns)
Crystal: 46 atoms, lattice volume = 959.585 Å³
Starting moments: Σ|m| = 2 μB on 2 of 46 sites
SCF iter   1: F=-29145.900343 eV  dr2=8.61e2  M=0.000 μB ∫|m|=0.691 μB
SCF iter   2: F=-29835.596860 eV  dr2=1.60e2  M=0.000 μB ∫|m|=1.258 μB
SCF iter  19: F=-29992.817975 eV  dr2=1.08e-6  M=0.000 μB ∫|m|=0.166 μB
SCF iter  36: F=-29992.818136 eV  dr2=1.24e-10  M=0.000 μB ∫|m|=0.001 μB
SCF converged after 36 iterations
Magnetization: 0.0000 μB (96.0000 up, 96.0000 down)
Absolute magnetization: 0.0011 μB (∫|ρ↑−ρ↓|, with the PAW one-centre terms)
E sigma→0 (E₀):  -29992.742790 eV

Fixed total moments in r²SCAN, polymorph S6
M (μB a cell)  E (eV)        above M = 0 (meV a cell)
0.57           -14996.57837  3.36
1.15           -14996.56143  20.30
2.3            -14996.48158  100.16
4.6            -14996.13612  445.61
9.2            -14994.90917  1672.56

Our DFT code, spin-polarised r²SCAN, polymorph S7, seeded moments: parallel (some lines and columns)
Crystal: 46 atoms, lattice volume = 952.025 Å³
Starting moments: Σ|m| = 2 μB on 2 of 46 sites
SCF iter   1: F=-28540.319541 eV  dr2=1.47e3  M=0.278 μB ∫|m|=0.790 μB
SCF iter   2: F=-29351.386371 eV  dr2=6.48e2  M=0.468 μB ∫|m|=1.009 μB
SCF iter  56: F=-29992.633982 eV  dr2=2.22e-4  M=0.082 μB ∫|m|=1.059 μB
SCF iter 111: F=-29992.635106 eV  dr2=1.68e-6  M=-0.000 μB ∫|m|=1.515 μB
SCF converged after 111 iterations
Magnetization: -0.0002 μB (95.9999 up, 96.0001 down)
Absolute magnetization: 1.5160 μB (∫|ρ↑−ρ↓|, with the PAW one-centre terms)
E sigma→0 (E₀):  -29992.559022 eV

Our DFT code, spin-polarised r²SCAN, polymorph S7, seeded moments: opposed 1 (some lines and columns)
Crystal: 46 atoms, lattice volume = 952.025 Å³
Starting moments: Σ|m| = 2 μB on 2 of 46 sites
SCF iter   1: F=-28537.580054 eV  dr2=1.47e3  M=0.062 μB ∫|m|=0.781 μB
SCF iter   2: F=-29758.040949 eV  dr2=2.37e2  M=0.053 μB ∫|m|=1.442 μB
SCF iter  24: F=-29992.635115 eV  dr2=5.88e-4  M=-0.080 μB ∫|m|=2.063 μB
SCF iter  47: F=-29992.635701 eV  dr2=6.82e-7  M=-0.080 μB ∫|m|=2.063 μB
SCF converged after 47 iterations
Magnetization: -0.0797 μB (95.9602 up, 96.0398 down)
Absolute magnetization: 2.0635 μB (∫|ρ↑−ρ↓|, with the PAW one-centre terms)
E sigma→0 (E₀):  -29992.563131 eV

Our DFT code, spin-polarised r²SCAN, polymorph S7, seeded moments: opposed 2 (some lines and columns)
Crystal: 46 atoms, lattice volume = 952.025 Å³
Starting moments: Σ|m| = 2 μB on 2 of 46 sites
SCF iter   1: F=-28537.580054 eV  dr2=1.47e3  M=-0.062 μB ∫|m|=0.781 μB
SCF iter   2: F=-29758.040949 eV  dr2=2.37e2  M=-0.053 μB ∫|m|=1.442 μB
SCF iter  14: F=-29991.520887 eV  dr2=1.12e0  M=0.002 μB ∫|m|=1.402 μB
SCF iter  27: F=-29992.635702 eV  dr2=1.69e-7  M=0.083 μB ∫|m|=2.067 μB
SCF converged after 27 iterations
Magnetization: 0.0825 μB (96.0413 up, 95.9587 down)
Absolute magnetization: 2.0674 μB (∫|ρ↑−ρ↓|, with the PAW one-centre terms)
E sigma→0 (E₀):  -29992.563182 eV

Fixed total moments in r²SCAN, polymorph S7. The parallel start kept small moments, so its end isn't the state with M = 0
M (μB a cell)  E (eV)        above that end (meV a cell)
1.15           -29992.55444  4.58
2.3            -29992.54942  9.60
4.6            -29992.5151   43.93
9.2            -29992.21778  341.25
18.4           -29990.17517  2383.86

Our DFT code, spin-polarised r²SCAN, polymorph S9, seeded moments: parallel (some lines and columns)
Crystal: 46 atoms, lattice volume = 948.898 Å³
Starting moments: Σ|m| = 2 μB on 2 of 46 sites
SCF iter   1: F=-29399.577425 eV  dr2=6.05e2  M=0.574 μB ∫|m|=0.817 μB
SCF iter   2: F=-29703.476191 eV  dr2=2.92e2  M=0.907 μB ∫|m|=1.314 μB
SCF iter  14: F=-29992.779551 eV  dr2=6.13e-6  M=-0.037 μB ∫|m|=0.222 μB
SCF iter  27: F=-29992.779810 eV  dr2=3.30e-10  M=-0.001 μB ∫|m|=0.002 μB
SCF converged after 27 iterations
Magnetization: -0.0006 μB (95.9997 up, 96.0003 down)
Absolute magnetization: 0.0018 μB (∫|ρ↑−ρ↓|, with the PAW one-centre terms)
E sigma→0 (E₀):  -29992.718513 eV

Our DFT code, spin-polarised r²SCAN, polymorph S9, seeded moments: opposed 1 (some lines and columns)
Crystal: 46 atoms, lattice volume = 948.898 Å³
Starting moments: Σ|m| = 2 μB on 2 of 46 sites
SCF iter   1: F=-29403.274138 eV  dr2=6.01e2  M=-0.003 μB ∫|m|=0.720 μB
SCF iter   2: F=-29701.535904 eV  dr2=2.94e2  M=-0.003 μB ∫|m|=1.240 μB
SCF iter  16: F=-29992.779482 eV  dr2=1.36e-5  M=-0.001 μB ∫|m|=0.219 μB
SCF iter  30: F=-29992.779810 eV  dr2=2.50e-11  M=0.000 μB ∫|m|=0.001 μB
SCF converged after 30 iterations
Magnetization: 0.0001 μB (96.0001 up, 95.9999 down)
Absolute magnetization: 0.0008 μB (∫|ρ↑−ρ↓|, with the PAW one-centre terms)
E sigma→0 (E₀):  -29992.718513 eV

Our DFT code, spin-polarised r²SCAN, polymorph S9, seeded moments: opposed 2 (some lines and columns)
Crystal: 46 atoms, lattice volume = 948.898 Å³
Starting moments: Σ|m| = 2 μB on 2 of 46 sites
SCF iter   1: F=-29403.274138 eV  dr2=6.01e2  M=0.003 μB ∫|m|=0.720 μB
SCF iter   2: F=-29701.535904 eV  dr2=2.94e2  M=0.003 μB ∫|m|=1.240 μB
SCF iter  16: F=-29992.779482 eV  dr2=1.36e-5  M=0.001 μB ∫|m|=0.219 μB
SCF iter  30: F=-29992.779810 eV  dr2=2.49e-11  M=-0.000 μB ∫|m|=0.001 μB
SCF converged after 30 iterations
Magnetization: -0.0001 μB (95.9999 up, 96.0001 down)
Absolute magnetization: 0.0008 μB (∫|ρ↑−ρ↓|, with the PAW one-centre terms)
E sigma→0 (E₀):  -29992.718513 eV

Fixed total moments in r²SCAN, polymorph S9
M (μB a cell)  E (eV)        above M = 0 (meV a cell)
1.15           -29992.71257  5.95
2.3            -29992.68866  29.85
4.6            -29992.57449  144.02
9.2            -29992.0888   629.71
18.4           -29990.02642  2692.09
